# A pull to the peak of the stress for F1-1: ThMn3Re2

Its self-consistent runs, the preliminary ones and those for corrections included. Energies and band edges depend on the cutoff and k-points, and different programs and functionals share no zero
| Program | Functional | Cutoff (eV) | Cell | Å³/atom | k-points | Energy (eV) | Pressure (GPa) | Largest force (eV/Å) |
| --- | --- | --- | --- | --- | --- | --- | --- | --- |
| Our DFT code | r2scan+rvv10 (spin) | 500 | Th6Re12Mn18 | 16.049 | 6 | −280237.06495 | 1.819 | 1.4266 |
| Our DFT code | r2scan+rvv10 (spin) | 500 | Th6Re12Mn18 | 16.206 | 25 | −280237.62229 | 0.007 | 0.0013 |
| Our DFT code | r2scan+rvv10 (spin) | 500 | Th6Re12Mn18 | 16.206 | 59 | −280237.62373 | 0.006 | 0.0054 |
| Our DFT code | r2scan+rvv10 (spin) | 500 | Th6Re12Mn18 | 16.277 | 40 | −280237.60137 | −0.352 | 0.0018 |
| Our DFT code | r2scan+rvv10 (spin) | 500 | Th6Re12Mn18 | 16.460 | 40 | −280237.55400 | −1.872 | 0.0018 |
| Our DFT code | r2scan+rvv10 (spin) | 500 | Th6Re12Mn18 | 16.417 | 40 | −280237.56517 | −1.341 | 0.0008 |
| Our DFT code | r2scan+rvv10 (spin) | 500 | Th6Re12Mn18 | 16.276 | 40 | −280237.58373 | −0.288 | 0.0004 |
| Our DFT code | r2scan+rvv10 (spin) | 500 | Th6Re12Mn18 | 16.282 | 40 | −280237.60151 | −0.400 | 0.0017 |
| Our DFT code | r2scan+rvv10 (spin) | 500 | Th6Re12Mn18 | 16.500 | 40 | −280237.28964 | −1.307 | 0.0009 |
| Our DFT code | r2scan+rvv10 (spin) | 500 | Th6Re12Mn18 | 16.529 | 40 | −280237.29080 | −1.505 | 0.0006 |
| Our DFT code | r2scan+rvv10 (spin) | 500 | Th6Re12Mn18 | 16.840 | 40 | −280236.40179 | −2.138 | 0.0063 |
| Our DFT code | r2scan+rvv10 (spin) | 500 | Th6Re12Mn18 | 16.912 | 40 | −280236.40763 | −2.629 | 0.0096 |
| Our DFT code | r2scan+rvv10 (spin) | 500 | Th6Re12Mn18 | 17.277 | 40 | −280235.09332 | −3.146 | 0.0094 |
| Our DFT code | r2scan+rvv10 (spin) | 500 | Th6Re12Mn18 | 17.341 | 40 | −280235.11841 | −3.380 | 0.0072 |
| Our DFT code | r2scan+rvv10 (spin) | 500 | Th6Re12Mn18 | 17.360 | 40 | −280235.11967 | −3.437 | 0.0064 |
| Our DFT code | r2scan+rvv10 (spin) | 500 | Th6Re12Mn18 | 17.794 | 40 | −280233.60082 | −3.506 | 0.0047 |
| Our DFT code | r2scan+rvv10 (spin) | 500 | Th6Re12Mn18 | 17.867 | 40 | −280233.62996 | −3.517 | 0.0037 |
| Our DFT code | r2scan+rvv10 (spin) | 500 | Th6Re12Mn18 | 17.884 | 40 | −280233.63201 | −3.519 | 0.0071 |
| Our DFT code | r2scan+rvv10 (spin) | 500 | Th6Re12Mn18 | 18.396 | 40 | −280232.31368 | −3.067 | 0.0041 |
| Our DFT code | r2scan+rvv10 (spin) | 500 | Th6Re12Mn18 | 18.446 | 40 | −280232.34963 | −2.875 | 0.0020 |
| Our DFT code | r2scan+rvv10 (spin) | 500 | Th6Re12Mn18 | 18.456 | 40 | −280232.35091 | −2.869 | 0.0030 |
| Our DFT code | r2scan+rvv10 (spin) | 500 | Th6Re12Mn18 | 18.173 | 40 | −280232.95300 | −3.083 | 0.0117 |
| Our DFT code | r2scan+rvv10 (spin) | 500 | Th6Re12Mn18 | 18.182 | 40 | −280232.95393 | −3.100 | 0.0024 |
| Our DFT code | r2scan+rvv10 (spin) | 500 | Th6Re12Mn18 | 17.623 | 40 | −280234.37766 | −3.666 | 0.0079 |
| Our DFT code | r2scan+rvv10 (spin) | 500 | Th6Re12Mn18 | 17.609 | 40 | −280234.37791 | −3.639 | 0.0054 |
| Our DFT code | r2scan+rvv10 (spin) | 500 | Th6Re12Mn18 | 18.034 | 40 | −280233.28152 | −3.324 | 0.0092 |
